# A search for the first reaction for F1-1: Cs6SrCaEuHg2PbCl18

Its self-consistent runs, the preliminary ones and those for corrections included. Energies and band edges depend on the cutoff and k-points, and different programs and functionals share no zero
| Program | Functional | Cutoff (eV) | Cell | Å³/atom | k-points | Energy (eV) | Pressure (GPa) | Largest force (eV/Å) |
| --- | --- | --- | --- | --- | --- | --- | --- | --- |
| VASP | r2scan+rvv10 (spin) | 500 | Cl10Eu4 | 25.469 | 6 | −250.91174 |  | 0.0687 |
| VASP | r2scan+rvv10 (spin) | 600 | Cl10Eu4 | 24.952 | 12 | −251.00102 | −0.020 | 0.0089 |
| VASP | r2scan+rvv10 (spin) | 500 | Cl10Eu4 | 24.952 | 17 | −250.91765 |  | 0.0137 |
| VASP | r2scan+rvv10 (spin) | 500 | Cl10Eu4 | 24.952 | 17 | −250.93567 |  | 0.0099 |
| VASP | r2scan+rvv10 (spin) | 500 | Cl10Eu4 | 24.952 | 17 | −250.92375 |  | 0.0104 |
| VASP | r2scan+rvv10 (spin) | 500 | Cl10Eu4 | 24.952 | 17 | −250.91380 |  | 0.0112 |
| VASP | r2scan+rvv10 (spin) | 600 | Cl10Eu4 | 24.952 | 50 | −251.00104 | 0.069 | 0.0091 |
| VASP | r2scan+rvv10 (spin) | 500 | Hg2Cl2 | 28.271 | 12 | −111.72820 |  | 0.0287 |
| VASP | r2scan+rvv10 | 600 | Hg2Cl2 | 26.911 | 8 | −111.76092 | −0.021 | 0.0008 |
| VASP | r2scan+rvv10 | 600 | Hg2Cl2 | 26.911 | 27 | −111.76523 | 0.081 | 0.0091 |
| VASP | r2scan+rvv10 (spin) | 500 | Cs3Ca2Cl7 | 34.014 | 6 | −173.65631 |  | 0.0174 |
| VASP | r2scan+rvv10 | 600 | Cs3Ca2Cl7 | 33.076 | 3 | −173.69367 | 0.016 | 0.0057 |
| VASP | r2scan+rvv10 | 600 | Cs3Ca2Cl7 | 33.076 | 12 | −173.69771 | 0.052 | 0.0048 |
| VASP | r2scan+rvv10 (spin) | 500 | Cs9Hg9Cl27 | 33.381 | 3 | −895.74312 |  | 0.1172 |
| VASP | r2scan+rvv10 | 600 | Cs9Hg9Cl27 | 30.974 | 2 | −896.28238 | 0.041 | 0.0135 |
| VASP | r2scan+rvv10 | 600 | Cs9Hg9Cl27 | 30.974 | 6 | −896.29569 | 0.075 | 0.0198 |
| VASP | r2scan+rvv10 (spin) | 500 | Cs8Pb2Cl12 | 38.273 | 4 | −436.10275 |  | 0.0208 |
| VASP | r2scan+rvv10 | 600 | Cs8Pb2Cl12 | 36.974 | 2 | −436.16967 | 0.024 | 0.0078 |
| VASP | r2scan+rvv10 | 600 | Cs8Pb2Cl12 | 36.974 | 8 | −436.17145 | 0.057 | 0.0096 |
| VASP | r2scan+rvv10 (spin) | 500 | Cs2Pb4Cl10 | 31.418 | 5 | −359.18759 |  | 0.0124 |
| VASP | r2scan+rvv10 | 600 | Cs2Pb4Cl10 | 29.611 | 4 | −359.29524 | 0.028 | 0.0012 |
| VASP | r2scan+rvv10 | 600 | Cs2Pb4Cl10 | 29.611 | 12 | −359.29853 | 0.067 | 0.0021 |
| VASP | r2scan+rvv10 (spin) | 500 | Sr8Cs4Cl20 | 29.747 | 5 | −465.35392 |  | 0.0414 |
| VASP | r2scan+rvv10 | 600 | Sr8Cs4Cl20 | 28.901 | 3 | −465.44732 | 0.005 | 0.0069 |
| VASP | r2scan+rvv10 | 600 | Sr8Cs4Cl20 | 28.901 | 11 | −465.45145 | 0.061 | 0.0065 |
| VASP | r2scan+rvv10 (spin) | 500 | Cs1Ca1Cl3 | 31.678 | 13 | −68.51981 |  | 0.0260 |
| VASP | r2scan+rvv10 | 600 | Cs1Ca1Cl3 | 30.913 | 9 | −68.52860 | 0.010 | 0.0073 |
| VASP | r2scan+rvv10 | 600 | Cs1Ca1Cl3 | 30.913 | 44 | −68.53959 | 0.016 | 0.0076 |
| VASP | r2scan+rvv10 (spin) | 500 | Cs2Hg1Cl4 | 35.079 | 8 | −136.21806 |  | 0.0191 |
| VASP | r2scan+rvv10 | 600 | Cs2Hg1Cl4 | 34.041 | 5 | −136.23452 | 0.016 | 0.0030 |
| VASP | r2scan+rvv10 | 600 | Cs2Hg1Cl4 | 34.041 | 18 | −136.24742 | 0.041 | 0.0038 |
| VASP | r2scan+rvv10 (spin) | 500 | Cs2Pb1Cl6 | 32.512 | 3 | −157.47678 |  | 0.0593 |
| VASP | r2scan+rvv10 | 600 | Cs2Pb1Cl6 | 30.979 | 3 | −157.51893 | −0.008 | 0.0000 |
| VASP | r2scan+rvv10 | 600 | Cs2Pb1Cl6 | 30.979 | 8 | −157.52175 | 0.042 | 0.0055 |
| VASP | r2scan+rvv10 (spin) | 500 | Cs1Ca1Cl3 | 31.612 | 9 | −68.52266 |  | 0.0028 |
| VASP | r2scan+rvv10 | 600 | Cs1Ca1Cl3 | 30.878 | 6 | −68.53673 | 0.002 | 0.0006 |
| VASP | r2scan+rvv10 | 600 | Cs1Ca1Cl3 | 30.878 | 24 | −68.53969 | 0.051 | 0.0006 |
| VASP | r2scan+rvv10 (spin) | 500 | Cs6Eu4Cl18 | 33.286 | 3 | −483.03566 |  | 0.1019 |
| VASP | r2scan+rvv10 (spin) | 600 | Cs6Eu4Cl18 | 31.877 | 3 | −483.21784 | −0.002 | 0.0080 |
| VASP | r2scan+rvv10 (spin) | 600 | Cs6Eu4Cl18 | 31.877 | 8 | −483.21951 | 0.036 | 0.0080 |
| VASP | r2scan+rvv10 (spin) | 500 | Cs6Eu4Cl18 | 31.877 | 6 | −482.56651 |  | 0.1661 |
| VASP | r2scan+rvv10 (spin) | 500 | Cs6Eu4Cl18 | 31.877 | 6 | −483.15909 |  | 0.0107 |
| VASP | r2scan+rvv10 (spin) | 500 | Cs6Eu4Cl18 | 31.877 | 6 | −482.58166 |  | 0.1667 |
| VASP | r2scan+rvv10 (spin) | 500 | Cs6Eu4Cl18 | 31.877 | 6 | −483.15788 |  | 0.0100 |
| VASP | r2scan+rvv10 (spin) | 600 | Cs6Eu4Cl18 | 31.877 | 6 | −483.21968 | 0.019 | 0.0081 |
| VASP | r2scan+rvv10 (spin) | 500 | Cs3Hg2Cl7 | 32.853 | 6 | −235.77819 |  | 0.1191 |
| VASP | r2scan+rvv10 | 600 | Cs3Hg2Cl7 | 31.894 | 3 | −235.82492 | 0.030 | 0.0064 |
| VASP | r2scan+rvv10 | 600 | Cs3Hg2Cl7 | 31.894 | 12 | −235.83701 | 0.077 | 0.0073 |
| VASP | r2scan+rvv10 (spin) | 500 | Cs3Eu1Cl6 | 41.229 | 3 | −174.87132 |  | 0.0292 |
| VASP | r2scan+rvv10 (spin) | 600 | Cs3Eu1Cl6 | 40.261 | 4 | −174.89151 | 0.007 | 0.0031 |
| VASP | r2scan+rvv10 (spin) | 500 | Cs6Eu2Cl12 | 40.261 | 10 | −350.07706 |  | 0.2222 |
| VASP | r2scan+rvv10 (spin) | 500 | Cs3Eu1Cl6 | 40.261 | 8 | −174.87013 |  | 0.0058 |
| VASP | r2scan+rvv10 (spin) | 500 | Cs3Eu1Cl6 | 40.255 | 6 | −174.96716 |  | 0.1028 |
| VASP | r2scan+rvv10 (spin) | 500 | Cs3Eu1Cl6 | 40.261 | 4 | −174.87346 |  | 0.0034 |
| VASP | r2scan+rvv10 (spin) | 500 | Cs3Eu1Cl6 | 40.254 | 6 | −175.04430 |  | 0.1161 |
| VASP | r2scan+rvv10 (spin) | 500 | Cs3Eu1Cl6 | 40.255 | 6 | −174.95902 |  | 0.0369 |
| VASP | r2scan+rvv10 (spin) | 500 | Cs3Eu1Cl6 | 40.254 | 6 | −175.13692 |  | 0.0836 |
| VASP | r2scan+rvv10 (spin) | 600 | Cs3Eu1Cl6 | 40.254 | 13 | −175.15384 | −0.040 | 0.0859 |
| VASP | r2scan+rvv10 (spin) | 500 | Cs3Eu1Cl6 | 40.254 | 6 | −175.13679 |  | 0.0836 |
| VASP | r2scan+rvv10 (spin) | 500 | Cs6Eu2Cl12 | 40.254 | 4 | −350.27450 |  | 0.0826 |
| VASP | r2scan+rvv10 (spin) | 500 | Cs3Eu1Cl6 | 40.254 | 8 | −175.13748 |  | 0.0830 |
